# Inelastic neutron scattering: NaB4SbF16, polymorph S182

The nominal charges in NaB4SbF16 are Na +1, B +3, Sb +3 and F -1.

Inelastic neutron scattering of polymorph S182: peaks of a powder's coherent one-phonon spectrum at 20 K, from the learned potential's phonons, averaged over Q from 2 to 10 1/Å
A peak is a bin, 1.29 meV wide, that stands over three combined standard errors above the dip between it and any higher one. The search starts after the first bin that lies wholly above 0.1 THz, and at most the ten highest are listed.
| Energy (meV) | THz | S (fm² per meV and atom) | Standard error of S over ten batches of directions |
| --- | --- | --- | --- |
| 3.2 | 0.78 | 0.5234 | ±0.0058 |
| 7.1 | 1.72 | 0.3769 | ±0.0043 |
| 13.6 | 3.29 | 0.1167 | ±0.0018 |
| 17.5 | 4.22 | 0.1083 | ±0.0013 |
| 20.1 | 4.85 | 0.0843 | ±0.0011 |
| 23.9 | 5.79 | 0.0456 | ±0.0005 |
| 43.4 | 10.48 | 0.0453 | ±0.0006 |
| 45.9 | 11.11 | 0.0357 | ±0.0007 |
| 58.9 | 14.24 | 0.0425 | ±0.0003 |
| 65.4 | 15.80 | 0.0511 | ±0.0005 |

Limits and warnings
The bars cover the sampling alone. Incoherent scattering, absorption, scattering by several phonons and the modes' widths are left out, as is which Q and E an instrument can reach.
For these phonons DFT's structure of S182 was relaxed afresh in the learned potential, which changed it by 3.6% in volume and up to 0.84 Å in an atom's place. The phonons are those of the result, which can differ from the search's structure too.
With the force constants interpolated between the supercell's own wave vectors, S182 has imaginary modes down to 0.37i THz, which are left out of any sum that meets them. At q = (−4/9, −1/9, 2/9) in the conventional cell's reciprocal axes, interpolation gives 0.37i THz, and a supercell that holds that wave vector gives 0.49 THz. So that mode is an artefact of the interpolation. False softness tends to overstate the atoms' thermal motion, and makes other values that hang on the lowest modes less sure.
In S182 65% of the rms force at 300 K isn't harmonic, so its values at that temperature and above are rough.
No separate long-range electric term is added to the phonons, so the splitting of longitudinal from transverse optical modes is missing at Γ and rough near it.
Neutrons are strongly absorbed by natural B, and that absorption is left out.

Wall time and hardware
The phonons, the pair distributions and the neutron spectra together, in the learned potential, for S182 (44 atoms in the cell): 94 s on one H100 and 20 CPU cores, both shared with up to five other calculations.
